# Phonons of S556 in DFT: LiLaYGe3Se9Cl

Calculated with VASP (r²SCAN+rVV10) and phonopy.

## The displacements

| Run | Atom | Displacement (Å) | Energy above the undisplaced cell (meV) | Restoring force over displacement (eV/Å²) | Electronic steps |
| --- | --- | --- | --- | --- | --- |
| 1 | Li 1 | 0.0118 0.0161 0.0000 | 0.68 | 2.654 | 13 |
| 2 | Li 1 | −0.0048 −0.0041 0.0190 | 0.61 | 2.612 | 12 |
| 3 | Li 1 | 0.0157 −0.0124 −0.0000 | 0.40 | 2.072 | 13 |
| 4 | Cl 3 | 0.0118 0.0161 0.0000 | 0.46 | 3.069 | 10 |
| 5 | Cl 3 | −0.0048 −0.0041 0.0190 | 0.96 | 4.077 | 13 |
| 6 | Cl 3 | 0.0157 −0.0124 −0.0000 | 1.14 | 5.451 | 11 |
| 7 | Ge 5 | 0.0118 0.0161 0.0000 | 2.66 | 13.586 | 10 |
| 8 | Ge 5 | −0.0048 −0.0041 0.0190 | 3.03 | 15.067 | 10 |
| 9 | Ge 5 | 0.0157 −0.0124 −0.0000 | 2.38 | 11.346 | 10 |
| 10 | Ge 7 | 0.0118 0.0161 0.0000 | 3.29 | 15.588 | 12 |
| 11 | Ge 7 | −0.0048 −0.0041 0.0190 | 2.52 | 13.088 | 11 |
| 12 | Ge 7 | 0.0157 −0.0124 −0.0000 | 2.50 | 12.705 | 11 |
| 13 | Ge 9 | 0.0118 0.0161 0.0000 | 2.32 | 12.123 | 13 |
| 14 | Ge 9 | −0.0048 −0.0041 0.0190 | 2.43 | 11.652 | 10 |
| 15 | Ge 9 | 0.0157 −0.0124 −0.0000 | 3.09 | 15.323 | 13 |
| 16 | Se 11 | 0.0118 0.0161 0.0000 | 1.22 | 6.499 | 11 |
| 17 | Se 11 | −0.0048 −0.0041 0.0190 | 2.48 | 11.992 | 11 |
| 18 | Se 11 | 0.0157 −0.0124 −0.0000 | 1.55 | 7.740 | 12 |
| 19 | Se 13 | 0.0118 0.0161 0.0000 | 2.00 | 8.810 | 10 |
| 20 | Se 13 | −0.0048 −0.0041 0.0190 | 1.22 | 7.475 | 11 |
| 21 | Se 13 | 0.0157 −0.0124 −0.0000 | 0.65 | 4.289 | 10 |
| 22 | Se 15 | 0.0118 0.0161 0.0000 | 2.00 | 9.733 | 10 |
| 23 | Se 15 | −0.0048 −0.0041 0.0190 | 0.92 | 4.291 | 11 |
| 24 | Se 15 | 0.0157 −0.0124 −0.0000 | 2.05 | 10.370 | 13 |
| 25 | Se 17 | 0.0118 0.0161 0.0000 | 1.59 | 7.840 | 10 |
| 26 | Se 17 | −0.0048 −0.0041 0.0190 | 0.63 | 3.518 | 13 |
| 27 | Se 17 | 0.0157 −0.0124 −0.0000 | 1.70 | 8.090 | 10 |
| 28 | Se 19 | 0.0118 0.0161 0.0000 | 1.29 | 7.854 | 10 |
| 29 | Se 19 | −0.0048 −0.0041 0.0190 | 0.97 | 5.430 | 10 |
| 30 | Se 19 | 0.0157 −0.0124 −0.0000 | 1.26 | 5.700 | 11 |
| 31 | Se 21 | 0.0118 0.0161 0.0000 | 1.23 | 5.927 | 10 |
| 32 | Se 21 | −0.0048 −0.0041 0.0190 | 1.71 | 9.256 | 11 |
| 33 | Se 21 | 0.0157 −0.0124 −0.0000 | 1.03 | 4.633 | 10 |
| 34 | Se 23 | 0.0118 0.0161 0.0000 | 2.13 | 9.754 | 10 |
| 35 | Se 23 | −0.0048 −0.0041 0.0190 | 0.70 | 2.783 | 13 |
| 36 | Se 23 | 0.0157 −0.0124 −0.0000 | 1.91 | 9.971 | 10 |
| 37 | Se 25 | 0.0118 0.0161 0.0000 | 1.05 | 4.715 | 10 |
| 38 | Se 25 | −0.0048 −0.0041 0.0190 | 1.31 | 6.164 | 12 |
| 39 | Se 25 | 0.0157 −0.0124 −0.0000 | 1.72 | 8.340 | 10 |
| 40 | Se 27 | 0.0118 0.0161 0.0000 | 0.85 | 4.831 | 10 |
| 41 | Se 27 | −0.0048 −0.0041 0.0190 | 2.03 | 9.919 | 11 |
| 42 | Se 27 | 0.0157 −0.0124 −0.0000 | 1.20 | 6.528 | 10 |
| 43 | Y 29 | 0.0118 0.0161 0.0000 | 1.30 | 6.491 | 10 |
| 44 | Y 29 | −0.0048 −0.0041 0.0190 | 1.21 | 5.836 | 13 |
| 45 | Y 29 | 0.0157 −0.0124 −0.0000 | 1.84 | 9.278 | 11 |
| 46 | La 31 | 0.0118 0.0161 0.0000 | 0.73 | 4.153 | 13 |
| 47 | La 31 | −0.0048 −0.0041 0.0190 | 0.88 | 4.753 | 13 |
| 48 | La 31 | 0.0157 −0.0124 −0.0000 | 1.22 | 5.854 | 11 |
| 49 | Li 1 | −0.0118 −0.0161 −0.0000 | 0.56 | 4.821 | 13 |
| 50 | Li 1 | 0.0048 0.0041 −0.0190 | 0.53 | 2.743 | 12 |
| 51 | Li 1 | −0.0157 0.0124 0.0000 | 0.62 | 3.224 | 13 |
| 52 | Cl 3 | −0.0118 −0.0161 −0.0000 | 0.79 | 3.128 | 13 |
| 53 | Cl 3 | 0.0048 0.0041 −0.0190 | 0.68 | 4.106 | 12 |
| 54 | Cl 3 | −0.0157 0.0124 0.0000 | 1.09 | 5.743 | 10 |
| 55 | Ge 5 | −0.0118 −0.0161 −0.0000 | 2.67 | 13.020 | 10 |
| 56 | Ge 5 | 0.0048 0.0041 −0.0190 | 2.98 | 14.984 | 10 |
| 57 | Ge 5 | −0.0157 0.0124 0.0000 | 2.35 | 12.095 | 13 |
| 58 | Ge 7 | −0.0118 −0.0161 −0.0000 | 2.91 | 15.313 | 11 |
| 59 | Ge 7 | 0.0048 0.0041 −0.0190 | 2.55 | 12.353 | 10 |
| 60 | Ge 7 | −0.0157 0.0124 0.0000 | 2.71 | 13.466 | 11 |
| 61 | Ge 9 | −0.0118 −0.0161 −0.0000 | 2.51 | 12.044 | 12 |
| 62 | Ge 9 | 0.0048 0.0041 −0.0190 | 2.25 | 11.834 | 13 |
| 63 | Ge 9 | −0.0157 0.0124 0.0000 | 2.99 | 15.147 | 12 |
| 64 | Se 11 | −0.0118 −0.0161 −0.0000 | 1.41 | 6.671 | 10 |
| 65 | Se 11 | 0.0048 0.0041 −0.0190 | 2.47 | 12.756 | 10 |
| 66 | Se 11 | −0.0157 0.0124 0.0000 | 1.55 | 7.773 | 11 |
| 67 | Se 13 | −0.0118 −0.0161 −0.0000 | 1.58 | 9.111 | 11 |
| 68 | Se 13 | 0.0048 0.0041 −0.0190 | 1.72 | 7.225 | 11 |
| 69 | Se 13 | −0.0157 0.0124 0.0000 | 1.08 | 4.372 | 12 |
| 70 | Se 15 | −0.0118 −0.0161 −0.0000 | 2.02 | 10.390 | 10 |
| 71 | Se 15 | 0.0048 0.0041 −0.0190 | 0.79 | 4.254 | 11 |
| 72 | Se 15 | −0.0157 0.0124 0.0000 | 1.96 | 9.690 | 10 |
| 73 | Se 17 | −0.0118 −0.0161 −0.0000 | 1.56 | 7.945 | 10 |
| 74 | Se 17 | 0.0048 0.0041 −0.0190 | 0.79 | 3.565 | 13 |
| 75 | Se 17 | −0.0157 0.0124 0.0000 | 1.47 | 7.785 | 11 |
| 76 | Se 19 | −0.0118 −0.0161 −0.0000 | 1.78 | 7.529 | 11 |
| 77 | Se 19 | 0.0048 0.0041 −0.0190 | 1.19 | 5.414 | 10 |
| 78 | Se 19 | −0.0157 0.0124 0.0000 | 1.04 | 5.777 | 12 |
| 79 | Se 21 | −0.0118 −0.0161 −0.0000 | 1.14 | 5.932 | 10 |
| 80 | Se 21 | 0.0048 0.0041 −0.0190 | 1.95 | 9.052 | 13 |
| 81 | Se 21 | −0.0157 0.0124 0.0000 | 0.78 | 4.436 | 10 |
| 82 | Se 23 | −0.0118 −0.0161 −0.0000 | 1.90 | 10.403 | 11 |
| 83 | Se 23 | 0.0048 0.0041 −0.0190 | 0.42 | 2.833 | 11 |
| 84 | Se 23 | −0.0157 0.0124 0.0000 | 1.96 | 9.385 | 13 |
| 85 | Se 25 | −0.0118 −0.0161 −0.0000 | 0.78 | 4.456 | 13 |
| 86 | Se 25 | 0.0048 0.0041 −0.0190 | 1.16 | 6.187 | 13 |
| 87 | Se 25 | −0.0157 0.0124 0.0000 | 1.64 | 8.427 | 13 |
| 88 | Se 27 | −0.0118 −0.0161 −0.0000 | 1.07 | 4.775 | 13 |
| 89 | Se 27 | 0.0048 0.0041 −0.0190 | 2.00 | 10.234 | 13 |
| 90 | Se 27 | −0.0157 0.0124 0.0000 | 1.38 | 6.358 | 11 |
| 91 | Y 29 | −0.0118 −0.0161 −0.0000 | 1.27 | 6.423 | 10 |
| 92 | Y 29 | 0.0048 0.0041 −0.0190 | 1.10 | 5.755 | 13 |
| 93 | Y 29 | −0.0157 0.0124 0.0000 | 1.85 | 9.168 | 11 |
| 94 | La 31 | −0.0118 −0.0161 −0.0000 | 0.90 | 4.012 | 10 |
| 95 | La 31 | 0.0048 0.0041 −0.0190 | 1.02 | 4.714 | 11 |
| 96 | La 31 | −0.0157 0.0124 0.0000 | 1.14 | 5.949 | 13 |

## The run that the report quotes

```
DAV:   4    -0.488155157986E+03    0.15536E-02   -0.34866E-02  5112   0.124E+00    0.893E-01
DAV:   5    -0.488156744558E+03   -0.15866E-02   -0.13685E-02  5072   0.632E-01    0.301E-01
DAV:   6    -0.488156962663E+03   -0.21811E-03   -0.24402E-03  5080   0.375E-01    0.178E-01
DAV:   7    -0.488157003671E+03   -0.41008E-04   -0.42549E-04  5120   0.136E-01    0.105E-01
DAV:   8    -0.488156986546E+03    0.17125E-04   -0.12674E-04  5008   0.992E-02    0.527E-02
DAV:   9    -0.488156987305E+03   -0.75927E-06   -0.43802E-05  5048   0.342E-02    0.990E-03
DAV:  10    -0.488156986892E+03    0.41256E-06   -0.53216E-06  2976   0.212E-02
   1 F= -.48815699E+03 E0= -.48815699E+03  d E =-.683293E-27
```

```
  FREE ENERGIE OF THE ION-ELECTRON SYSTEM (eV)
  ---------------------------------------------------
  free  energy   TOTEN  =      -488.15698689 eV

  energy  without entropy=     -488.15698689  energy(sigma->0) =     -488.15698689
 POSITION                                       TOTAL-FORCE (eV/Angst)
 -----------------------------------------------------------------------------------
      6.50878     -5.93161      7.70313        -0.009001     -0.010939     -0.007322
      4.62597      1.09002      7.70954        -0.000812     -0.015237     -0.008853
      7.61277     -4.41682      6.27600         0.002441      0.001675      0.001626
      5.72996      2.60481      6.28241        -0.003724      0.002253      0.008134
      4.52957      4.88913      1.22728        -0.060384     -0.034113      0.292144
      6.40754     -2.13657      1.23985        -0.000583      0.004197      0.000893
      9.94302     -2.01626      2.10479         0.009348     -0.007847     -0.002812
      2.91272     -2.02907      2.10177         0.002735     -0.015930      0.000969
      2.16331     -0.75063      5.74022        -0.000031     -0.000578     -0.009450
      9.19360     -0.73782      5.74323        -0.002212      0.005495     -0.006244
      9.79527     -2.67362      4.37506         0.003214      0.002599      0.001883
      2.76497     -2.68643      4.37205         0.004557      0.004378     -0.000053
      2.68590      1.14161      4.43547         0.003337     -0.012981      0.007093
      9.71620      1.15442      4.43849         0.006638     -0.015171      0.011717
     11.72812     -0.49793      1.69900         0.017829     -0.011163     -0.017726
      4.69783     -0.51074      1.69599        -0.001545      0.000681     -0.002907
     -0.17578     -0.75201      5.98632        -0.004719      0.002823      0.006950
      6.85452     -0.73920      5.98934        -0.004966      0.001571      0.005689
      9.95834     -4.14808      1.23146        -0.000362      0.011960      0.002398
      8.07553      2.87355      1.23787         0.001323      0.015039     -0.000159
      2.26616      2.09589      7.75490        -0.008086     -0.060745     -0.127305
      4.14897     -4.92574      7.74849        -0.000298     -0.001063      0.003915
      8.17747     -0.52189      1.47575        -0.002065     -0.007072     -0.010244
      1.14718     -0.53470      1.47274         0.020114      0.020018     -0.018477
      3.82231     -1.23565      7.29996        -0.003369      0.006738     -0.000410
     10.85261     -1.22284      7.30297         0.000209      0.004016     -0.003310
      4.42981      3.30491      2.97167         0.022989      0.081917     -0.096935
      6.31262     -3.71672      2.96526         0.008397      0.000686      0.002324
      3.42008      3.82804      5.75374         0.014874      0.009156     -0.033740
      5.30290     -3.19359      5.74733         0.001358      0.000160     -0.003641
      8.61352     -5.54662      3.70659        -0.003162      0.003465      0.003622
      6.73071      1.47501      3.71300        -0.014044      0.014010      0.000230
 -----------------------------------------------------------------------------------
    total drift:                               -0.023657     -0.016389     -0.010606
```

## Frequencies at the wave vectors that the supercell holds, in THz

(0.500, 0.500, 0.000): 0.93 1.33 1.40 1.50 1.71 1.87 1.90 2.03 2.06 2.18 2.32 2.45 2.57 2.65 2.81 2.91 3.07 3.19 3.32 3.47 3.62 3.73 3.94 4.01 4.12 4.42 4.46 4.53 4.92 4.99 5.27 5.40 5.86 6.09 6.19 6.98 7.24 7.63 7.70 8.14 8.30 8.40 8.54 9.00 9.25 9.43 11.46 11.97

Further known sources of error: the phonons' missing dipole–dipole term.
